# Local structure and the atoms' vibrations: Ge2Bi3Sb3F32, polymorph S6

The nominal charges in Ge2Bi3Sb3F32 are Ge +4, Bi +3, Sb +5 and F -1.

Local structure and the atoms' vibrations of polymorph S6: near contacts, from the learned potential's harmonic phonons
| Pair | Contacts in the primitive cell | Mean length (Å) | Static variance (Å²) | Thermal σ² at 20 K (Å²) | At 300 K | Range of lengths (Å) | Range of σ² at 300 K |
| --- | --- | --- | --- | --- | --- | --- | --- |
| Ge–F | 12 | 1.798 | 0.0020 | 0.0021 | 0.0029 | 1.685 to 1.874 | 0.0015 to 0.0042 |
| Sb–F | 18 | 1.885 | 0.0015 | 0.0017 | 0.0020 | 1.834 to 1.940 | 0.0015 to 0.0027 |
| Bi–F | 25 | 2.389 | 0.0197 | 0.0038 | 0.0120 | 2.153 to 2.641 | 0.0051 to 0.0234 |

The atoms' vibrations in S6, where β is the reduced partition function ratio for a nominal isotope one unit heavier than the element's mean mass
| Element | Kinetic energy at 300 K (meV) | Mean force constant (N/m) | 1000 ln β per mass unit at 300 K | At 600 K |
| --- | --- | --- | --- | --- |
| F | 48.55 | 164 | 18.89 | 5.10 |
| Ge | 48.32 | 612 | 5.01 | 1.35 |
| Sb | 46.60 | 858 | 2.47 | 0.68 |
| Bi | 39.98 | 204 | 0.22 | 0.06 |

Limits and warnings
The motion is harmonic, so the peaks are symmetric. These values have no error bar of their own. In a shaken cell the potential's harmonic forces are 0.97 times r²SCAN+rVV10's, and σ² goes as the inverse square root of that ratio when cold and as its inverse when hot.
For these phonons DFT's structure of S6 was relaxed afresh in the learned potential, which changed it by 1.8% in volume and up to 0.35 Å in an atom's place. The phonons are those of the result, which can differ from the search's structure too.
With the force constants interpolated between the supercell's own wave vectors, S6 has imaginary modes down to 0.25i THz, which are left out of any sum that meets them. At q = (−1/13, 2/13, −1/13) in the conventional cell's reciprocal axes, interpolation gives 0.25i THz, and a supercell that holds that wave vector gives 0.22 THz. So that mode is an artefact of the interpolation.
In S6 45% of the rms force at 300 K isn't harmonic, so its values at that temperature and above are rough.
No separate long-range electric term is added to the phonons, so the splitting of longitudinal from transverse optical modes is missing at Γ and rough near it.

Wall time and hardware
The phonons, the pair distributions and the neutron spectra together, in the learned potential, for S6 (40 atoms in the cell): 66 s on one H100 and 20 CPU cores, both shared with up to five other calculations.
